# A comparison of methods: La2CeZn3Pb3Br21

The nominal charges in La2CeZn3Pb3Br21 are La +3, Ce +3, Zn +2, Pb +2 and Br -1.

VASP's OUTCAR for polymorph F1, relaxed in r2SCAN+D3(BJ)
  FREE ENERGIE OF THE ION-ELECTRON SYSTEM (eV)
  ---------------------------------------------------
  free  energy   TOTEN  =     -1224.65267509 eV
  energy  without entropy=    -1224.65267509  energy(sigma->0) =    -1224.65267509
 Edisp (eV)   -7.74385
  in kB      -0.44673    -0.51065    -0.57267    -0.00671    -0.09194    -0.00151
  external pressure =       -0.51 kB  Pullay stress =        0.00 kB
 VOLUME and BASIS-vectors are now :
 -----------------------------------------------------------------------------
  energy-cutoff  :      600.00
  volume of cell :     1828.57
      direct lattice vectors                 reciprocal lattice vectors
    10.526122141 -0.011325998  0.019623101     0.095043258 -0.000374476 -0.022483004
     0.047012067 12.216755702 -0.004746140     0.000151821  0.081840921 -0.034202303
     3.388048864  5.937897299 14.223526544    -0.000131073  0.000027826  0.070325658
  length of vectors
    10.526146525 12.216847079 15.781197888     0.097667019  0.088700377  0.070325785

VASP's OUTCAR for polymorph F1, relaxed in r2SCAN+D4
  FREE ENERGIE OF THE ION-ELECTRON SYSTEM (eV)
  ---------------------------------------------------
  free  energy   TOTEN  =     -1222.84974176 eV
  energy  without entropy=    -1222.84974176  energy(sigma->0) =    -1222.84974176
  Edisp (eV):   -5.88051
  in kB      -0.42792    -0.52312    -0.56999    -0.01116    -0.08608    -0.00997
  external pressure =       -0.51 kB  Pullay stress =        0.00 kB
 VOLUME and BASIS-vectors are now :
 -----------------------------------------------------------------------------
  energy-cutoff  :      600.00
  volume of cell :     1844.40
      direct lattice vectors                 reciprocal lattice vectors
    10.567062958 -0.018257422  0.028617332     0.094694055 -0.000321369 -0.022500529
     0.039195661 12.240580864 -0.009873156     0.000233377  0.081667239 -0.034072972
     3.409378053  5.941274569 14.263597750    -0.000189825  0.000057174  0.070130097
  length of vectors
    10.567117480 12.240647600 15.823173607     0.097331090  0.088490450  0.070130377

VASP's OUTCAR for polymorph F1, relaxed in r2SCAN+rVV10
  FREE ENERGIE OF THE ION-ELECTRON SYSTEM (eV)
  ---------------------------------------------------
  free  energy   TOTEN  =     -1201.03734981 eV
  energy  without entropy=    -1201.03734981  energy(sigma->0) =    -1201.03734981
  in kB      -0.43945    -0.31308    -0.39836    -0.09293     0.01577    -0.01599
  external pressure =       -0.38 kB  Pullay stress =        0.00 kB
 VOLUME and BASIS-vectors are now :
 -----------------------------------------------------------------------------
  energy-cutoff  :      600.00
  volume of cell :     1819.40
      direct lattice vectors                 reciprocal lattice vectors
    10.506437974 -0.000000000 -0.000000000     0.095179737 -0.000468422 -0.022350262
     0.060054276 12.202577737 -0.000000000    -0.000000000  0.081949898 -0.034302943
     3.361649028  5.940238178 14.191257770     0.000000000  0.000000000  0.070465918
  length of vectors
    10.506437974 12.202725513 15.747346154     0.097769811  0.088839618  0.070465918

VASP's OUTCAR for polymorph F3, relaxed in r2SCAN+D3(BJ)
  FREE ENERGIE OF THE ION-ELECTRON SYSTEM (eV)
  ---------------------------------------------------
  free  energy   TOTEN  =     -1224.40605004 eV
  energy  without entropy=    -1224.40605004  energy(sigma->0) =    -1224.40605004
 Edisp (eV)   -7.75635
  in kB      -0.64707    -0.67963    -0.78306     0.04360    -0.01503    -0.26243
  external pressure =       -0.70 kB  Pullay stress =        0.00 kB
 VOLUME and BASIS-vectors are now :
 -----------------------------------------------------------------------------
  energy-cutoff  :      600.00
  volume of cell :     1825.86
      direct lattice vectors                 reciprocal lattice vectors
    10.471994851  0.000000000  0.000000000     0.095492790 -0.000328125 -0.022735936
     0.042069014 12.243177402 -0.000000000     0.000000000  0.081678143 -0.034461485
     3.411321290  6.008582729 14.241112215    -0.000000000  0.000000000  0.070219235
  length of vectors
    10.471994851 12.243249679 15.828754104     0.098162637  0.088650511  0.070219235

VASP's OUTCAR for polymorph F3, relaxed in r2SCAN+D4
  FREE ENERGIE OF THE ION-ELECTRON SYSTEM (eV)
  ---------------------------------------------------
  free  energy   TOTEN  =     -1222.60035976 eV
  energy  without entropy=    -1222.60035976  energy(sigma->0) =    -1222.60035976
  Edisp (eV):   -5.89339
  in kB      -0.33881    -0.34204    -0.32182    -0.02474    -0.05362    -0.01429
  external pressure =       -0.33 kB  Pullay stress =        0.00 kB
 VOLUME and BASIS-vectors are now :
 -----------------------------------------------------------------------------
  energy-cutoff  :      600.00
  volume of cell :     1840.25
      direct lattice vectors                 reciprocal lattice vectors
    10.510511051 -0.000000000 -0.000000000     0.095142852 -0.000285078 -0.022561663
     0.036749074 12.264745128  0.000000000    -0.000000000  0.081534511 -0.034403000
     3.403292326  6.023513372 14.275621837     0.000000000 -0.000000000  0.070049488
  length of vectors
    10.510511051 12.264800183 15.863747692     0.097781758  0.088495440  0.070049488

VASP's OUTCAR for polymorph F3, relaxed in r2SCAN+rVV10
  FREE ENERGIE OF THE ION-ELECTRON SYSTEM (eV)
  ---------------------------------------------------
  free  energy   TOTEN  =     -1200.79673948 eV
  energy  without entropy=    -1200.79673948  energy(sigma->0) =    -1200.79673948
  in kB       2.13573     2.18700     1.91118     0.20310    -0.15571    -0.02982
  external pressure =        2.08 kB  Pullay stress =        0.00 kB
 VOLUME and BASIS-vectors are now :
 -----------------------------------------------------------------------------
  energy-cutoff  :      600.00
  volume of cell :     1814.06
      direct lattice vectors                 reciprocal lattice vectors
    10.449862000  0.000000000  0.000000000     0.095695044 -0.000450964 -0.022194552
     0.057613000 12.225534000  0.000000000     0.000000000  0.081796018 -0.034677853
     3.321656000  6.019947000 14.199486000    -0.000000000 -0.000000000  0.070425084
  length of vectors
    10.449862000 12.225669750 15.776519360     0.098236159  0.088843357  0.070425084

VASP's OUTCAR for polymorph F2, relaxed in r2SCAN+D3(BJ)
  FREE ENERGIE OF THE ION-ELECTRON SYSTEM (eV)
  ---------------------------------------------------
  free  energy   TOTEN  =      -612.1557056671 eV
  energy  without entropy=     -612.1557056671  energy(sigma->0) =     -612.15570567
 Edisp (eV)   -3.97464
  in kB      -0.00779    -0.46955    -1.54373    -0.01463     0.00626    -0.45068
  external pressure =       -0.67 kB  Pullay stress =        0.00 kB
 VOLUME and BASIS-vectors are now :
 -----------------------------------------------------------------------------
  energy-cutoff  :      600.00
  volume of cell :      889.65
      direct lattice vectors                 reciprocal lattice vectors
     8.982765440  0.012354770  0.015645676     0.111385974 -0.002979551 -0.033061356
     0.239731826  8.997792554 -0.003224771    -0.000148744  0.111141486 -0.002364364
     3.275271448  0.238670208 11.013104477    -0.000158283  0.000036776  0.090847194
  length of vectors
     8.982787562  9.000986201 11.492294669     0.116227218  0.111166732  0.090847340

VASP's OUTCAR for polymorph F2, relaxed in r2SCAN+D4
  FREE ENERGIE OF THE ION-ELECTRON SYSTEM (eV)
  ---------------------------------------------------
  free  energy   TOTEN  =      -611.2300885528 eV
  energy  without entropy=     -611.2300885528  energy(sigma->0) =     -611.23008855
  Edisp (eV):   -2.99105
  in kB      -0.27091    -0.76729    -1.80799     0.01224    -0.06276    -0.47124
  external pressure =       -0.95 kB  Pullay stress =        0.00 kB
 VOLUME and BASIS-vectors are now :
 -----------------------------------------------------------------------------
  energy-cutoff  :      600.00
  volume of cell :      903.70
      direct lattice vectors                 reciprocal lattice vectors
     9.053521521  0.048654034 -0.000142370     0.110472276 -0.003448735 -0.032796653
     0.277888687  9.049086506 -0.015517056    -0.000593990  0.110522836 -0.002214345
     3.282607477  0.238670867 11.032040419     0.000000590  0.000155411  0.090641525
  length of vectors
     9.053652256  9.053365645 11.512531930     0.115289366  0.110546612  0.090641659

VASP's OUTCAR for polymorph S335, relaxed in r2SCAN+D3(BJ)
  FREE ENERGIE OF THE ION-ELECTRON SYSTEM (eV)
  ---------------------------------------------------
  free  energy   TOTEN  =     -1224.45828468 eV
  energy  without entropy=    -1224.45828468  energy(sigma->0) =    -1224.45828468
 Edisp (eV)   -7.55071
  in kB      -0.17310    -0.50804    -0.35528     0.10817     0.04872     0.04077
  external pressure =       -0.35 kB  Pullay stress =        0.00 kB
 VOLUME and BASIS-vectors are now :
 -----------------------------------------------------------------------------
  energy-cutoff  :      600.00
  volume of cell :     1870.45
      direct lattice vectors                 reciprocal lattice vectors
    10.347548679  0.003941627 -0.006634960     0.096649857  0.027080608  0.029517314
    -3.817230073 13.628844873 -0.004833367    -0.000007973  0.073382607  0.031159578
    -2.473176902 -5.633425346 13.266409638     0.000048335  0.000040279  0.075404460
  length of vectors
    10.347551557 14.153327572 14.623601123     0.104622302  0.079724064  0.075404486

VASP's OUTCAR for polymorph S335, relaxed in r2SCAN+D4
  FREE ENERGIE OF THE ION-ELECTRON SYSTEM (eV)
  ---------------------------------------------------
  free  energy   TOTEN  =     -1222.72002746 eV
  energy  without entropy=    -1222.72002746  energy(sigma->0) =    -1222.72002746
  Edisp (eV):   -5.74057
  in kB      -0.42972    -0.67590    -0.54919     0.06114     0.06709     0.03064
  external pressure =       -0.55 kB  Pullay stress =        0.00 kB
 VOLUME and BASIS-vectors are now :
 -----------------------------------------------------------------------------
  energy-cutoff  :      600.00
  volume of cell :     1887.00
      direct lattice vectors                 reciprocal lattice vectors
    10.376034223  0.012068878 -0.005140740     0.096359228  0.026900054  0.029432399
    -3.817064739 13.677298702 -0.003759818    -0.000069632  0.073102963  0.031079382
    -2.482452469 -5.655012257 13.295801496     0.000037237  0.000031073  0.075231881
  length of vectors
    10.376042515 14.199947082 14.660152500     0.104283172  0.079435358  0.075231897

VASP's OUTCAR for polymorph S335, relaxed in r2SCAN+rVV10
  FREE ENERGIE OF THE ION-ELECTRON SYSTEM (eV)
  ---------------------------------------------------
  free  energy   TOTEN  =     -1200.79344862 eV
  energy  without entropy=    -1200.79344862  energy(sigma->0) =    -1200.79344862
  in kB      -0.51783    -0.72616    -0.59939     0.01323    -0.07162    -0.11869
  external pressure =       -0.61 kB  Pullay stress =        0.00 kB
 VOLUME and BASIS-vectors are now :
 -----------------------------------------------------------------------------
  energy-cutoff  :      600.00
  volume of cell :     1863.78
      direct lattice vectors                 reciprocal lattice vectors
    10.341808000  0.000000000 -0.000000000     0.096694891  0.027161389  0.029464896
    -3.820293000 13.600292000 -0.000000000    -0.000000000  0.073527833  0.031145713
    -2.461170000 -5.613005000 13.251008000     0.000000000  0.000000000  0.075465957
  length of vectors
    10.341808000 14.126662065 14.599739584     0.104670068  0.079852349  0.075465957

VASP's OUTCAR for polymorph S445, relaxed in r2SCAN+D3(BJ)
  FREE ENERGIE OF THE ION-ELECTRON SYSTEM (eV)
  ---------------------------------------------------
  free  energy   TOTEN  =     -1224.14250933 eV
  energy  without entropy=    -1224.14250933  energy(sigma->0) =    -1224.14250933
 Edisp (eV)   -7.71615
  in kB      -0.51499    -0.23796    -0.25635     0.04871    -0.07652    -0.08655
  external pressure =       -0.34 kB  Pullay stress =        0.00 kB
 VOLUME and BASIS-vectors are now :
 -----------------------------------------------------------------------------
  energy-cutoff  :      600.00
  volume of cell :     1837.35
      direct lattice vectors                 reciprocal lattice vectors
    10.302998123  0.000000000  0.000000000     0.097059127  0.007238203  0.028397549
    -0.961094602 12.887591783 -0.000000000     0.000000000  0.077594016  0.037434084
    -3.550716720 -6.675666636 13.837436913     0.000000000  0.000000000  0.072267719
  length of vectors
    10.302998123 12.923379000 15.768537490     0.101386816  0.086151854  0.072267719

VASP's OUTCAR for polymorph S445, relaxed in r2SCAN+D4
  FREE ENERGIE OF THE ION-ELECTRON SYSTEM (eV)
  ---------------------------------------------------
  free  energy   TOTEN  =     -1222.34953159 eV
  energy  without entropy=    -1222.34953159  energy(sigma->0) =    -1222.34953159
  Edisp (eV):   -5.84994
  in kB      -0.45545    -0.21399    -0.32196     0.04557    -0.07673    -0.05615
  external pressure =       -0.33 kB  Pullay stress =        0.00 kB
 VOLUME and BASIS-vectors are now :
 -----------------------------------------------------------------------------
  energy-cutoff  :      600.00
  volume of cell :     1856.35
      direct lattice vectors                 reciprocal lattice vectors
    10.330858871  0.001912503 -0.004129104     0.096807486  0.007035528  0.028560961
    -0.940416819 12.933534381  0.001580471     0.000000554  0.077313881  0.037197249
    -3.613311136 -6.684647662 13.893985903     0.000028770 -0.000006704  0.071977843
  length of vectors
    10.330859873 12.967678970 15.836141449     0.101177648  0.085796687  0.071977849

VASP's OUTCAR for polymorph S375, relaxed in r2SCAN+D3(BJ)
  FREE ENERGIE OF THE ION-ELECTRON SYSTEM (eV)
  ---------------------------------------------------
  free  energy   TOTEN  =     -1224.43351401 eV
  energy  without entropy=    -1224.43351401  energy(sigma->0) =    -1224.43351401
 Edisp (eV)   -7.74841
  in kB      -0.60324    -0.64477    -0.59158     0.03185     0.01300     0.00558
  external pressure =       -0.61 kB  Pullay stress =        0.00 kB
 VOLUME and BASIS-vectors are now :
 -----------------------------------------------------------------------------
  energy-cutoff  :      600.00
  volume of cell :     1827.57
      direct lattice vectors                 reciprocal lattice vectors
    10.535419198  0.002060922  0.023297171     0.094967873 -0.000822833 -0.022520063
     0.108829429 12.182422596  0.013818695     0.000059120  0.082123518 -0.033999806
     3.431093335  5.898601759 14.253515910    -0.000155281 -0.000078273  0.070227900
  length of vectors
    10.535445158 12.182916527 15.802804181     0.097604954  0.088883421  0.070228115

VASP's OUTCAR for polymorph S375, relaxed in r2SCAN+D4
  FREE ENERGIE OF THE ION-ELECTRON SYSTEM (eV)
  ---------------------------------------------------
  free  energy   TOTEN  =     -1222.62193920 eV
  energy  without entropy=    -1222.62193920  energy(sigma->0) =    -1222.62193920
  Edisp (eV):   -5.89669
  in kB      -0.29844    -0.03337    -0.15652    -0.05137     0.09505    -0.01272
  external pressure =       -0.16 kB  Pullay stress =        0.00 kB
 VOLUME and BASIS-vectors are now :
 -----------------------------------------------------------------------------
  energy-cutoff  :      600.00
  volume of cell :     1839.20
      direct lattice vectors                 reciprocal lattice vectors
    10.567050393  0.007273022  0.020674095     0.094678301 -0.000875343 -0.022443984
     0.115173818 12.194937165  0.010234709     0.000009860  0.082029598 -0.033896993
     3.440661615  5.902141805 14.283987850    -0.000137041 -0.000057509  0.070065233
  length of vectors
    10.567073120 12.195485321 15.833690004     0.097306111  0.088757316  0.070065390

VASP's OUTCAR for polymorph S375, relaxed in r2SCAN+rVV10
  FREE ENERGIE OF THE ION-ELECTRON SYSTEM (eV)
  ---------------------------------------------------
  free  energy   TOTEN  =     -1200.71344604 eV
  energy  without entropy=    -1200.71344604  energy(sigma->0) =    -1200.71344604
  in kB       6.13532     7.58957     6.36214     0.11980     0.63560     0.08313
  external pressure =        6.70 kB  Pullay stress =        0.00 kB
 VOLUME and BASIS-vectors are now :
 -----------------------------------------------------------------------------
  energy-cutoff  :      600.00
  volume of cell :     1789.18
      direct lattice vectors                 reciprocal lattice vectors
    10.463450000 -0.000000000  0.000000000     0.095570773 -0.000835368 -0.022471877
     0.105720000 12.094960000  0.000000000     0.000000000  0.082679066 -0.034152537
     3.375250000  5.839840000 14.137530000    -0.000000000 -0.000000000  0.070733714
  length of vectors
    10.463450000 12.095422031 15.664156482     0.098180730  0.089455150  0.070733714

VASP's OUTCAR for polymorph S432, relaxed in r2SCAN+D3(BJ)
  FREE ENERGIE OF THE ION-ELECTRON SYSTEM (eV)
  ---------------------------------------------------
  free  energy   TOTEN  =     -1224.41705568 eV
  energy  without entropy=    -1224.41705568  energy(sigma->0) =    -1224.41705568
 Edisp (eV)   -7.75084
  in kB      -1.06389    -1.16632    -1.17082     0.01199    -0.02372    -0.06739
  external pressure =       -1.13 kB  Pullay stress =        0.00 kB
 VOLUME and BASIS-vectors are now :
 -----------------------------------------------------------------------------
  energy-cutoff  :      600.00
  volume of cell :     1826.76
      direct lattice vectors                 reciprocal lattice vectors
    10.459349827  0.014741484 -0.026825087     0.095662198  0.002563360  0.022448569
    -0.320361942 12.100863259 -0.016586267    -0.000026509  0.082686146  0.035103396
    -3.226420366 -6.135455008 14.449644684     0.000177562  0.000099671  0.069287823
  length of vectors
    10.459394614 12.105114559 16.026410329     0.098294279  0.089828992  0.069288122

VASP's OUTCAR for polymorph S432, relaxed in r2SCAN+D4
  FREE ENERGIE OF THE ION-ELECTRON SYSTEM (eV)
  ---------------------------------------------------
  free  energy   TOTEN  =     -1222.59494357 eV
  energy  without entropy=    -1222.59494357  energy(sigma->0) =    -1222.59494357
  Edisp (eV):   -5.94603
  in kB       1.58230     1.43706     1.17815    -0.01096     0.02994     0.08129
  external pressure =        1.40 kB  Pullay stress =        0.00 kB
 VOLUME and BASIS-vectors are now :
 -----------------------------------------------------------------------------
  energy-cutoff  :      600.00
  volume of cell :     1822.82
      direct lattice vectors                 reciprocal lattice vectors
    10.451631704  0.009043617 -0.022283641     0.095724430  0.002595530  0.022436141
    -0.326717026 12.100604062 -0.005913851     0.000003268  0.082657734  0.035078528
    -3.214485855 -6.120646806 14.422763220     0.000147899  0.000037903  0.069383889
  length of vectors
    10.451659372 12.105015393 15.994103149     0.098352853  0.089793119  0.069384057

VASP's OUTCAR for polymorph S432, relaxed in r2SCAN+rVV10
  FREE ENERGIE OF THE ION-ELECTRON SYSTEM (eV)
  ---------------------------------------------------
  free  energy   TOTEN  =     -1200.79676965 eV
  energy  without entropy=    -1200.79676965  energy(sigma->0) =    -1200.79676965
  in kB      -0.36604    -0.36297    -0.32139    -0.00339     0.01981     0.01708
  external pressure =       -0.35 kB  Pullay stress =        0.00 kB
 VOLUME and BASIS-vectors are now :
 -----------------------------------------------------------------------------
  energy-cutoff  :      600.00
  volume of cell :     1810.47
      direct lattice vectors                 reciprocal lattice vectors
    10.429687111 -0.000000000  0.000000000     0.095880153  0.002668884  0.022312776
    -0.336490734 12.088490589  0.000000000    -0.000000000  0.082723314  0.035162283
    -3.171839195 -6.103754299 14.359783965    -0.000000000 -0.000000000  0.069638931
  length of vectors
    10.429687111 12.093172898 15.922304354     0.098478357  0.089886221  0.069638931

VASP's OUTCAR for polymorph S442, relaxed in r2SCAN+D3(BJ)
  FREE ENERGIE OF THE ION-ELECTRON SYSTEM (eV)
  ---------------------------------------------------
  free  energy   TOTEN  =     -1224.37859495 eV
  energy  without entropy=    -1224.37859494  energy(sigma->0) =    -1224.37859494
 Edisp (eV)   -7.73028
  in kB      -0.65224    -0.66687    -0.64589     0.02044     0.00851    -0.02017
  external pressure =       -0.66 kB  Pullay stress =        0.00 kB
 VOLUME and BASIS-vectors are now :
 -----------------------------------------------------------------------------
  energy-cutoff  :      600.00
  volume of cell :     1832.44
      direct lattice vectors                 reciprocal lattice vectors
    10.404884617  0.012138658 -0.023566299     0.096157365  0.002166740  0.022599804
    -0.275559391 12.246985316 -0.001724357    -0.000018778  0.081657080  0.033769451
    -3.247561921 -5.951031459 14.388236903     0.000157493  0.000013335  0.069542282
  length of vectors
    10.404918386 12.250085113 15.905432878     0.098801239  0.088364330  0.069542461

VASP's OUTCAR for polymorph S442, relaxed in r2SCAN+D4
  FREE ENERGIE OF THE ION-ELECTRON SYSTEM (eV)
  ---------------------------------------------------
  free  energy   TOTEN  =     -1222.52939477 eV
  energy  without entropy=    -1222.52939474  energy(sigma->0) =    -1222.52939475
  Edisp (eV):   -5.89344
  in kB       0.84159     0.76751     0.65295    -0.07283     0.05285     0.04603
  external pressure =        0.75 kB  Pullay stress =        0.00 kB
 VOLUME and BASIS-vectors are now :
 -----------------------------------------------------------------------------
  energy-cutoff  :      600.00
  volume of cell :     1840.78
      direct lattice vectors                 reciprocal lattice vectors
    10.416482973  0.017371500 -0.026984980     0.096056645  0.002128291  0.022582135
    -0.269727494 12.261749037 -0.008300973    -0.000048640  0.081576204  0.033738892
    -3.258846820 -5.967715227 14.424452519     0.000179673  0.000050927  0.069388384
  length of vectors
    10.416532412 12.264718149 15.946740674     0.098698336  0.088277927  0.069388635

VASP's OUTCAR for polymorph S442, relaxed in r2SCAN+rVV10
  FREE ENERGIE OF THE ION-ELECTRON SYSTEM (eV)
  ---------------------------------------------------
  free  energy   TOTEN  =     -1200.75520474 eV
  energy  without entropy=    -1200.75520473  energy(sigma->0) =    -1200.75520474
  in kB      -0.29028    -0.21952    -0.30131    -0.02640     0.04278     0.00207
  external pressure =       -0.27 kB  Pullay stress =        0.00 kB
 VOLUME and BASIS-vectors are now :
 -----------------------------------------------------------------------------
  energy-cutoff  :      600.00
  volume of cell :     1818.53
      direct lattice vectors                 reciprocal lattice vectors
    10.383412000 -0.000000000 -0.000000000     0.096307457  0.002280802  0.022443777
    -0.289239000 12.213190000 -0.000000000     0.000000000  0.081878690  0.033847167
    -3.201465000 -5.927926000 14.340072000     0.000000000  0.000000000  0.069734657
  length of vectors
    10.383412000 12.216614473 15.843842645     0.098914364  0.088598818  0.069734657

VASP's OUTCAR for polymorph S448, relaxed in r2SCAN+D3(BJ)
  FREE ENERGIE OF THE ION-ELECTRON SYSTEM (eV)
  ---------------------------------------------------
  free  energy   TOTEN  =     -1224.42087337 eV
  energy  without entropy=    -1224.42087337  energy(sigma->0) =    -1224.42087337
 Edisp (eV)   -7.68183
  in kB      -0.59975    -0.59902    -0.58185     0.02621     0.02300    -0.04432
  external pressure =       -0.59 kB  Pullay stress =        0.00 kB
 VOLUME and BASIS-vectors are now :
 -----------------------------------------------------------------------------
  energy-cutoff  :      600.00
  volume of cell :     1842.82
      direct lattice vectors                 reciprocal lattice vectors
    10.410356971  0.009797631 -0.023331137     0.096109118  0.001204074  0.023231654
    -0.152486620 12.234632160 -0.003273242    -0.000003109  0.081743965  0.032940014
    -3.426506993 -5.834189209 14.477805042     0.000154880  0.000020422  0.069116129
  length of vectors
    10.410387726 12.235582821 15.980786988     0.098884387  0.088131268  0.069116306

VASP's OUTCAR for polymorph S448, relaxed in r2SCAN+D4
  FREE ENERGIE OF THE ION-ELECTRON SYSTEM (eV)
  ---------------------------------------------------
  free  energy   TOTEN  =     -1222.62284770 eV
  energy  without entropy=    -1222.62284770  energy(sigma->0) =    -1222.62284770
  Edisp (eV):   -5.80674
  in kB      -2.53717    -2.57147    -2.45323     0.00909    -0.04727    -0.15120
  external pressure =       -2.52 kB  Pullay stress =        0.00 kB
 VOLUME and BASIS-vectors are now :
 -----------------------------------------------------------------------------
  energy-cutoff  :      600.00
  volume of cell :     1868.50
      direct lattice vectors                 reciprocal lattice vectors
    10.456279281  0.016572830 -0.039659636     0.095722714  0.001148508  0.023259547
    -0.145248934 12.286341568 -0.008914223    -0.000004605  0.081414942  0.032807314
    -3.467924533 -5.868043065 14.561704383     0.000260703  0.000052968  0.068756712
  length of vectors
    10.456367626 12.287203337 16.078049151     0.098514789  0.087776493  0.068757227

VASP's OUTCAR for polymorph S448, relaxed in r2SCAN+rVV10
  FREE ENERGIE OF THE ION-ELECTRON SYSTEM (eV)
  ---------------------------------------------------
  free  energy   TOTEN  =     -1200.79551837 eV
  energy  without entropy=    -1200.79551837  energy(sigma->0) =    -1200.79551837
  in kB      -0.52996    -0.42700    -0.55857    -0.01126     0.00834    -0.01346
  external pressure =       -0.51 kB  Pullay stress =        0.00 kB
 VOLUME and BASIS-vectors are now :
 -----------------------------------------------------------------------------
  energy-cutoff  :      600.00
  volume of cell :     1831.65
      direct lattice vectors                 reciprocal lattice vectors
    10.392251544  0.000000000  0.000000000     0.096225538  0.001290074  0.023071799
    -0.163714097 12.211299096  0.000000000    -0.000000000  0.081891369  0.032995437
    -3.382726986 -5.815510801 14.433515226    -0.000000000 -0.000000000  0.069283192
  length of vectors
    10.392251544 12.212396485 15.924489616     0.098961237  0.088288704  0.069283192

VASP's OUTCAR for polymorph S556, relaxed in r2SCAN+D3(BJ)
  FREE ENERGIE OF THE ION-ELECTRON SYSTEM (eV)
  ---------------------------------------------------
  free  energy   TOTEN  =     -1224.42154947 eV
  energy  without entropy=    -1224.42154947  energy(sigma->0) =    -1224.42154947
 Edisp (eV)   -7.71602
  in kB      -0.51716    -0.21650    -0.50006    -0.03048    -0.06401    -0.00501
  external pressure =       -0.41 kB  Pullay stress =        0.00 kB
 VOLUME and BASIS-vectors are now :
 -----------------------------------------------------------------------------
  energy-cutoff  :      600.00
  volume of cell :     1836.12
      direct lattice vectors                 reciprocal lattice vectors
    10.375832985 -0.010809071  0.028053982     0.096444836 -0.007450876 -0.027662528
     0.985901781 12.729927433  0.008532221     0.000172919  0.078564228 -0.033684140
     4.451229851  5.956142345 13.914840139    -0.000194550 -0.000033152  0.071942145
  length of vectors
    10.375876541 12.768051048 15.776940607     0.100609827  0.085480928  0.071942416

VASP's OUTCAR for polymorph S556, relaxed in r2SCAN+D4
  FREE ENERGIE OF THE ION-ELECTRON SYSTEM (eV)
  ---------------------------------------------------
  free  energy   TOTEN  =     -1222.63435395 eV
  energy  without entropy=    -1222.63435395  energy(sigma->0) =    -1222.63435395
  Edisp (eV):   -5.86700
  in kB      -0.33769    -0.06345    -0.31012    -0.04097    -0.09097     0.02538
  external pressure =       -0.24 kB  Pullay stress =        0.00 kB
 VOLUME and BASIS-vectors are now :
 -----------------------------------------------------------------------------
  energy-cutoff  :      600.00
  volume of cell :     1849.45
      direct lattice vectors                 reciprocal lattice vectors
    10.398172000  0.000000000  0.000000000     0.096170750 -0.007182562 -0.028021043
     0.953357000 12.764951000 -0.000000000     0.000000000  0.078339509 -0.033669134
     4.507076000  5.988484000 13.933679000    -0.000000000  0.000000000  0.071768554
  length of vectors
    10.398172000 12.800502475 15.821601852     0.100426994  0.085268337  0.071768554

VASP's OUTCAR for polymorph S556, relaxed in r2SCAN+rVV10
  FREE ENERGIE OF THE ION-ELECTRON SYSTEM (eV)
  ---------------------------------------------------
  free  energy   TOTEN  =     -1200.80810970 eV
  energy  without entropy=    -1200.80810970  energy(sigma->0) =    -1200.80810970
  in kB      -1.01008    -0.67990    -0.81338     0.04618    -0.00027     0.12430
  external pressure =       -0.83 kB  Pullay stress =        0.00 kB
 VOLUME and BASIS-vectors are now :
 -----------------------------------------------------------------------------
  energy-cutoff  :      600.00
  volume of cell :     1824.85
      direct lattice vectors                 reciprocal lattice vectors
    10.359157569  0.003456184 -0.005243228     0.096521527 -0.007541556 -0.027532541
     0.993317600 12.709150944  0.001080972    -0.000043327  0.078689718 -0.033732745
     4.417825390  5.943771781 13.859598673     0.000036518 -0.000008990  0.072144376
  length of vectors
    10.359159472 12.747909583 15.714136296     0.100654463  0.085615254  0.072144386

VASP's OUTCAR for CeBr3, relaxed in r2SCAN+D3(BJ)
  FREE ENERGIE OF THE ION-ELECTRON SYSTEM (eV)
  ---------------------------------------------------
  free  energy   TOTEN  =      -159.7140441721 eV
  energy  without entropy=     -159.7140441721  energy(sigma->0) =     -159.71404417
 Edisp (eV)   -1.10063
  in kB      -1.00563    -1.00563    -1.08822     0.00000    -0.00000     0.00000
  external pressure =       -1.03 kB  Pullay stress =        0.00 kB
 VOLUME and BASIS-vectors are now :
 -----------------------------------------------------------------------------
  energy-cutoff  :      600.00
  volume of cell :      242.62
      direct lattice vectors                 reciprocal lattice vectors
     0.000000000  0.000000000  4.431910739     0.000000000  0.000000000  0.225636313
     7.950660549 -0.000000000  0.000000000     0.125775713  0.072616642  0.000000000
    -3.975330275  6.885474013  0.000000000     0.000000000  0.145233284  0.000000000
  length of vectors
     4.431910739  7.950660549  7.950660549     0.225636313  0.145233284  0.145233284

VASP's OUTCAR for CeBr3, relaxed in r2SCAN+D4
  FREE ENERGIE OF THE ION-ELECTRON SYSTEM (eV)
  ---------------------------------------------------
  free  energy   TOTEN  =      -159.4112260029 eV
  energy  without entropy=     -159.4112260029  energy(sigma->0) =     -159.41122600
  Edisp (eV):   -0.78987
  in kB      -1.11093    -1.11093    -1.13338     0.00000    -0.00000     0.00000
  external pressure =       -1.12 kB  Pullay stress =        0.00 kB
 VOLUME and BASIS-vectors are now :
 -----------------------------------------------------------------------------
  energy-cutoff  :      600.00
  volume of cell :      244.62
      direct lattice vectors                 reciprocal lattice vectors
     0.000000000  0.000000000  4.431197394     0.000000000  0.000000000  0.225672637
     7.983971277 -0.000000000  0.000000000     0.125250952  0.072313671  0.000000000
    -3.991985638  6.914321949  0.000000000     0.000000000  0.144627341  0.000000000
  length of vectors
     4.431197394  7.983971277  7.983971277     0.225672637  0.144627341  0.144627341

VASP's OUTCAR for LaBr3, relaxed in r2SCAN+D3(BJ)
  FREE ENERGIE OF THE ION-ELECTRON SYSTEM (eV)
  ---------------------------------------------------
  free  energy   TOTEN  =      -158.1207694019 eV
  energy  without entropy=     -158.1207694019  energy(sigma->0) =     -158.12076940
 Edisp (eV)   -1.09979
  in kB      -0.26289    -0.26289    -0.19314    -0.00000     0.00000     0.00000
  external pressure =       -0.24 kB  Pullay stress =        0.00 kB
 VOLUME and BASIS-vectors are now :
 -----------------------------------------------------------------------------
  energy-cutoff  :      600.00
  volume of cell :      248.10
      direct lattice vectors                 reciprocal lattice vectors
     0.000000000  0.000000000 -4.511246348     0.000000000  0.000000000 -0.221668232
     3.984471608 -6.901307266  0.000000000     0.125487153 -0.072450042  0.000000000
    -3.984471608 -6.901307266  0.000000000    -0.125487153 -0.072450042  0.000000000
  length of vectors
     4.511246348  7.968943216  7.968943216     0.221668232  0.144900084  0.144900084

VASP's OUTCAR for LaBr3, relaxed in r2SCAN+D4
  FREE ENERGIE OF THE ION-ELECTRON SYSTEM (eV)
  ---------------------------------------------------
  free  energy   TOTEN  =      -157.8107306939 eV
  energy  without entropy=     -157.8107306939  energy(sigma->0) =     -157.81073069
  Edisp (eV):   -0.78142
  in kB      -0.34164    -0.34164    -0.34577    -0.00000    -0.00000     0.00000
  external pressure =       -0.34 kB  Pullay stress =        0.00 kB
 VOLUME and BASIS-vectors are now :
 -----------------------------------------------------------------------------
  energy-cutoff  :      600.00
  volume of cell :      250.22
      direct lattice vectors                 reciprocal lattice vectors
     0.000000000  0.000000000 -4.511497485     0.000000000  0.000000000 -0.221655892
     4.001312047 -6.930475763  0.000000000     0.124959012 -0.072145119  0.000000000
    -4.001312047 -6.930475763  0.000000000    -0.124959012 -0.072145119  0.000000000
  length of vectors
     4.511497485  8.002624095  8.002624095     0.221655892  0.144290238  0.144290238

VASP's OUTCAR for PbBr2, relaxed in r2SCAN+D3(BJ)
  FREE ENERGIE OF THE ION-ELECTRON SYSTEM (eV)
  ---------------------------------------------------
  free  energy   TOTEN  =      -344.6871844857 eV
  energy  without entropy=     -344.6871844857  energy(sigma->0) =     -344.68718449
 Edisp (eV)   -1.65524
  in kB      -0.48394    -0.49709    -0.32673    -0.00000     0.00000     0.00000
  external pressure =       -0.44 kB  Pullay stress =        0.00 kB
 VOLUME and BASIS-vectors are now :
 -----------------------------------------------------------------------------
  energy-cutoff  :      600.00
  volume of cell :      365.88
      direct lattice vectors                 reciprocal lattice vectors
     0.000000000 -4.732572080  0.000000000     0.000000000 -0.211301589  0.000000000
    -8.036375822  0.000000000  0.000000000    -0.124434200  0.000000000  0.000000000
     0.000000000  0.000000000 -9.620233650     0.000000000  0.000000000 -0.103947579
  length of vectors
     4.732572080  8.036375822  9.620233650     0.211301589  0.124434200  0.103947579

VASP's OUTCAR for PbBr2, relaxed in r2SCAN+D4
  FREE ENERGIE OF THE ION-ELECTRON SYSTEM (eV)
  ---------------------------------------------------
  free  energy   TOTEN  =      -344.3653764656 eV
  energy  without entropy=     -344.3653764656  energy(sigma->0) =     -344.36537647
  Edisp (eV):   -1.32192
  in kB      -0.46206    -0.50055    -0.26934     0.00000     0.00000     0.00000
  external pressure =       -0.41 kB  Pullay stress =        0.00 kB
 VOLUME and BASIS-vectors are now :
 -----------------------------------------------------------------------------
  energy-cutoff  :      600.00
  volume of cell :      368.79
      direct lattice vectors                 reciprocal lattice vectors
     0.000000000 -4.737703040  0.000000000     0.000000000 -0.211072748  0.000000000
    -8.062141955  0.000000000  0.000000000    -0.124036516  0.000000000  0.000000000
     0.000000000  0.000000000 -9.655086129     0.000000000  0.000000000 -0.103572354
  length of vectors
     4.737703040  8.062141955  9.655086129     0.211072748  0.124036516  0.103572354

VASP's OUTCAR for ZnBr2, relaxed in r2SCAN+D3(BJ)
  FREE ENERGIE OF THE ION-ELECTRON SYSTEM (eV)
  ---------------------------------------------------
  free  energy   TOTEN  =       -77.7577509687 eV
  energy  without entropy=      -77.7577509687  energy(sigma->0) =      -77.75775097
 Edisp (eV)   -0.68727
  in kB      -0.59756    -0.59756    -0.41580     0.00000     0.00000     0.00000
  external pressure =       -0.54 kB  Pullay stress =        0.00 kB
 VOLUME and BASIS-vectors are now :
 -----------------------------------------------------------------------------
  energy-cutoff  :      600.00
  volume of cell :      169.79
      direct lattice vectors                 reciprocal lattice vectors
     3.846340794  0.000000000  0.000000000     0.259987363  0.000000000  0.000000000
     0.000000000  3.846340794  0.000000000     0.000000000  0.259987363  0.000000000
     0.000000000  0.000000000 11.476584494     0.000000000  0.000000000  0.087133938
  length of vectors
     3.846340794  3.846340794 11.476584494     0.259987363  0.259987363  0.087133938

VASP's OUTCAR for ZnBr2, relaxed in r2SCAN+D4
  FREE ENERGIE OF THE ION-ELECTRON SYSTEM (eV)
  ---------------------------------------------------
  free  energy   TOTEN  =       -77.6162437330 eV
  energy  without entropy=      -77.6162437330  energy(sigma->0) =      -77.61624373
  Edisp (eV):   -0.53874
  in kB      -0.60736    -0.60736    -0.34965     0.00000     0.00000     0.00000
  external pressure =       -0.52 kB  Pullay stress =        0.00 kB
 VOLUME and BASIS-vectors are now :
 -----------------------------------------------------------------------------
  energy-cutoff  :      600.00
  volume of cell :      171.75
      direct lattice vectors                 reciprocal lattice vectors
     3.852577227  0.000000000  0.000000000     0.259566503  0.000000000  0.000000000
     0.000000000  3.852577227  0.000000000     0.000000000  0.259566503  0.000000000
     0.000000000  0.000000000 11.571507676     0.000000000  0.000000000  0.086419162
  length of vectors
     3.852577227  3.852577227 11.571507676     0.259566503  0.259566503  0.086419162

VASP's OUTCAR for ZnBr2 gas, relaxed in r2SCAN+D3(BJ)
  FREE ENERGIE OF THE ION-ELECTRON SYSTEM (eV)
  ---------------------------------------------------
  free  energy   TOTEN  =       -37.36568174 eV
  energy  without entropy=      -37.36568174  energy(sigma->0) =      -37.36568174
 Edisp (eV)   -0.02162
  in kB      -0.00797    -0.01534    -0.01302    -0.00017     0.00049     0.00067
  external pressure =       -0.01 kB  Pullay stress =        0.00 kB
 VOLUME and BASIS-vectors are now :
 -----------------------------------------------------------------------------
  energy-cutoff  :      600.00
  volume of cell :     2601.62
      direct lattice vectors                 reciprocal lattice vectors
    13.271510000  0.000000000  0.000000000     0.075349376 -0.000000000 -0.000000000
     0.000000000 13.576970000  0.000000000     0.000000000  0.073654136 -0.000000000
     0.000000000  0.000000000 14.438470000     0.000000000 -0.000000000  0.069259416
  length of vectors
    13.271510000 13.576970000 14.438470000     0.075349376  0.073654136  0.069259416

VASP's OUTCAR for ZnBr2 gas, relaxed in r2SCAN+D4
  FREE ENERGIE OF THE ION-ELECTRON SYSTEM (eV)
  ---------------------------------------------------
  free  energy   TOTEN  =       -37.36087053 eV
  energy  without entropy=      -37.36087053  energy(sigma->0) =      -37.36087053
  Edisp (eV):   -0.01681
  in kB      -0.00782    -0.01523    -0.01297    -0.00015     0.00054     0.00071
  external pressure =       -0.01 kB  Pullay stress =        0.00 kB
 VOLUME and BASIS-vectors are now :
 -----------------------------------------------------------------------------
  energy-cutoff  :      600.00
  volume of cell :     2601.62
      direct lattice vectors                 reciprocal lattice vectors
    13.271510000  0.000000000  0.000000000     0.075349376 -0.000000000 -0.000000000
     0.000000000 13.576970000  0.000000000     0.000000000  0.073654136 -0.000000000
     0.000000000  0.000000000 14.438470000     0.000000000 -0.000000000  0.069259416
  length of vectors
    13.271510000 13.576970000 14.438470000     0.075349376  0.073654136  0.069259416

VASP's OUTCAR for ZnBr2 gas, relaxed in r2SCAN+rVV10
  FREE ENERGIE OF THE ION-ELECTRON SYSTEM (eV)
  ---------------------------------------------------
  free  energy   TOTEN  =       -36.1284397742 eV
  energy  without entropy=      -36.1284397742  energy(sigma->0) =      -36.12843977
  in kB       -0.0051855     -0.0139083     -0.0127083     -0.0017045     -0.0023709     -0.0011808
  external PRESSURE =      -0.0106007 kB  Pullay stress =       0.0000000 kB
 VOLUME and BASIS-vectors are now :
 -----------------------------------------------------------------------------
  energy-cutoff  :      600.00
  volume of cell :     2601.62
      direct lattice vectors                 reciprocal lattice vectors
    13.271510000  0.000000000  0.000000000     0.075349376 -0.000000000 -0.000000000
     0.000000000 13.576970000  0.000000000     0.000000000  0.073654136 -0.000000000
     0.000000000  0.000000000 14.438470000     0.000000000 -0.000000000  0.069259416
  length of vectors
    13.271510000 13.576970000 14.438470000     0.075349376  0.073654136  0.069259416
